# A search for the full decomposition for F3-1: DyZnBi2Cl11

Its self-consistent runs, the preliminary ones and those for corrections included. Energies and band edges depend on the cutoff and k-points, and different programs and functionals share no zero
| Program | Functional | Cutoff (eV) | Cell | Å³/atom | k-points | Energy (eV) | Pressure (GPa) | Largest force (eV/Å) |
| --- | --- | --- | --- | --- | --- | --- | --- | --- |
| VASP | r2scan+rvv10 (spin) | 500 | Bi2Cl6 | 27.472 | 11 | −159.80792 |  | 0.0379 |
| VASP | r2scan+rvv10 | 600 | Bi2Cl6 | 25.736 | 8 | −159.85772 | 0.056 | 0.0153 |
| VASP | r2scan+rvv10 | 600 | Bi2Cl6 | 25.736 | 28 | −159.86135 | 0.116 | 0.0211 |
| VASP | r2scan+rvv10 (spin, 4f in the core) | 500 | Dy2Cl6 | 25.466 | 12 | −119.32557 |  | 0.3167 |
| VASP | r2scan+rvv10 (4f in the core) | 600 | Dy2Cl6 | 23.527 | 9 | −119.43263 | 0.001 | 0.0030 |
| VASP | r2scan+rvv10 (4f in the core) | 600 | Dy2Cl6 | 23.489 | 10 | −119.43555 | 0.009 | 0.0007 |
| VASP | r2scan+rvv10 (4f in the core) | 600 | Dy2Cl6 | 23.489 | 28 | −119.43554 | 0.112 | 0.0007 |
| VASP | r2scan+rvv10 (spin) | 500 | Zn2Cl4 | 25.103 | 9 | −48.35465 |  | 0.0383 |
| VASP | r2scan+rvv10 | 600 | Zn2Cl4 | 23.543 | 6 | −48.38712 | 0.016 | 0.0026 |
| VASP | r2scan+rvv10 | 600 | Zn2Cl4 | 23.543 | 24 | −48.38867 | 0.078 | 0.0032 |
| VASP | r2scan+rvv10 (spin, 4f in the core) | 500 | Dy1Bi1 | 30.939 | 8 | −91.80296 |  | 0.0000 |
| VASP | r2scan+rvv10 (4f in the core) | 600 | Dy1Bi1 | 30.854 | 20 | −91.84352 | −0.006 | 0.0000 |
| VASP | r2scan+rvv10 (spin, 4f in the core) | 500 | Dy1Bi1 | 30.854 | 35 | −91.83950 |  | 0.0000 |
| VASP | r2scan+rvv10 (4f in the core) | 500 | Dy1Bi1 | 30.854 | 35 | −91.83950 |  | 0.0000 |
| VASP | r2scan+rvv10 (4f in the core) | 600 | Dy1Bi1 | 30.854 | 72 | −91.84513 | −0.058 | 0.0000 |
| VASP | r2scan+rvv10 (spin, 4f in the core) | 500 | Dy2Zn17 | 15.398 | 6 | −213.22624 |  | 0.1630 |
| VASP | r2scan+rvv10 (4f in the core) | 600 | Dy2Zn17 | 15.204 | 8 | −213.54007 | 0.016 | 0.0024 |
| VASP | r2scan+rvv10 (spin, 4f in the core) | 500 | Dy2Zn17 | 15.204 | 16 | −213.35403 |  | 0.1146 |
| VASP | r2scan+rvv10 (4f in the core) | 500 | Dy2Zn17 | 15.204 | 16 | −213.35403 |  | 0.1143 |
| VASP | r2scan+rvv10 (4f in the core) | 600 | Dy2Zn17 | 15.204 | 26 | −213.34346 | −0.157 | 0.1021 |
